# A shear to the peak of the stress for S1: Rb3Sb5Br28

Its self-consistent runs, the preliminary ones and those for corrections included. Energies and band edges depend on the cutoff and k-points, and different programs and functionals share no zero. A gap that is reported also takes in k-points off these meshes
| Program | Functional | Cutoff (eV) | Cell | Å³/atom | k-points | Energy (eV) | Band edges on its mesh (eV) | Pressure (GPa) | Largest force (eV/Å) |
| --- | --- | --- | --- | --- | --- | --- | --- | --- | --- |
| Our DFT code | r2scan+rvv10 | 500 | Rb3Sb5Br28 | 34.430 | 14 | −120502.97890 | 2.1041 2.9796 | 0.000 | 0.0007 |
| Our DFT code | r2scan+rvv10 | 500 | Rb3Sb5Br28 | 34.430 | 19 | −120502.97893 | 2.1042 2.9796 | 0.000 | 0.0006 |
| Our DFT code | r2scan+rvv10 | 500 | Rb3Sb5Br28 | 34.430 | 19 | −120502.97641 | 2.0988 2.9766 | 0.010 | 0.0011 |
| Our DFT code | r2scan+rvv10 | 500 | Rb3Sb5Br28 | 34.774 | 19 | −120502.97222 | 1.9772 2.8878 | −0.105 | 0.0017 |
| Our DFT code | r2scan+rvv10 | 500 | Rb3Sb5Br28 | 34.774 | 19 | −120502.96991 | 2.0154 2.8773 | −0.095 | 0.0017 |
| Our DFT code | r2scan+rvv10 | 500 | Rb3Sb5Br28 | 34.774 | 19 | −120502.97022 | 2.0133 2.8846 | −0.099 | 0.0005 |
| Our DFT code | r2scan+rvv10 | 500 | Rb3Sb5Br28 | 34.430 | 19 | −120502.97432 | 2.0989 2.9778 | 0.008 | 0.0010 |
| Our DFT code | r2scan+rvv10 | 500 | Rb3Sb5Br28 | 34.430 | 19 | −120502.97512 | 2.0967 2.9886 | 0.007 | 0.0009 |
| Our DFT code | r2scan+rvv10 | 500 | Rb3Sb5Br28 | 34.452 | 19 | −120502.97693 | 2.0800 2.9749 | 0.000 | 0.0014 |
| Our DFT code | r2scan+rvv10 | 500 | Rb3Sb5Br28 | 34.514 | 19 | −120502.94598 | 2.0207 2.9650 | 0.026 | 0.0008 |
| Our DFT code | r2scan+rvv10 | 500 | Rb3Sb5Br28 | 34.610 | 19 | −120502.94723 | 2.0081 2.9304 | −0.002 | 0.0008 |
| Our DFT code | r2scan+rvv10 | 500 | Rb3Sb5Br28 | 34.601 | 19 | −120502.94751 | 2.0056 2.9353 | −0.001 | 0.0007 |
| Our DFT code | r2scan+rvv10 | 500 | Rb3Sb5Br28 | 34.796 | 19 | −120502.84177 | 1.9664 2.9055 | 0.034 | 0.0007 |
| Our DFT code | r2scan+rvv10 | 500 | Rb3Sb5Br28 | 34.947 | 19 | −120502.84527 | 1.9266 2.8516 | −0.003 | 0.0013 |
| Our DFT code | r2scan+rvv10 | 500 | Rb3Sb5Br28 | 34.937 | 19 | −120502.84566 | 1.9279 2.8540 | −0.002 | 0.0007 |
| Our DFT code | r2scan+rvv10 | 500 | Rb3Sb5Br28 | 35.275 | 19 | −120502.67992 | 1.8796 2.7963 | 0.023 | 0.0008 |
| Our DFT code | r2scan+rvv10 | 500 | Rb3Sb5Br28 | 35.387 | 19 | −120502.68105 | 1.8494 2.7600 | −0.001 | 0.0007 |
| Our DFT code | r2scan+rvv10 | 500 | Rb3Sb5Br28 | 35.395 | 19 | −120502.68042 | 1.8472 2.7547 | −0.003 | 0.0006 |
| Our DFT code | r2scan+rvv10 | 500 | Rb3Sb5Br28 | 35.385 | 19 | −120502.67991 | 1.8497 2.7559 | −0.000 | 0.0007 |
| Our DFT code | r2scan+rvv10 | 500 | Rb3Sb5Br28 | 35.828 | 19 | −120502.48192 | 1.7747 2.6783 | 0.005 | 0.0006 |
| Our DFT code | r2scan+rvv10 | 500 | Rb3Sb5Br28 | 35.852 | 19 | −120502.47974 | 1.7757 2.6632 | 0.008 | 0.0015 |
| Our DFT code | r2scan+rvv10 | 500 | Rb3Sb5Br28 | 35.898 | 19 | −120502.47621 | 1.7811 2.6452 | 0.001 | 0.0007 |
| Our DFT code | r2scan+rvv10 | 500 | Rb3Sb5Br28 | 36.382 | 19 | −120502.28297 | 1.7366 2.5701 | 0.034 | 0.0012 |
| Our DFT code | r2scan+rvv10 | 500 | Rb3Sb5Br28 | 36.470 | 19 | −120502.29644 | 1.7359 2.5377 | −0.027 | 0.0010 |
| Our DFT code | r2scan+rvv10 | 500 | Rb3Sb5Br28 | 36.376 | 19 | −120502.29591 | 1.7815 2.5547 | −0.020 | 0.0007 |
| Our DFT code | r2scan+rvv10 | 500 | Rb3Sb5Br28 | 36.327 | 19 | −120502.29588 | 1.7946 2.5644 | −0.007 | 0.0021 |
| Our DFT code | r2scan+rvv10 | 500 | Rb3Sb5Br28 | 36.297 | 19 | −120502.29703 | 1.7969 2.5731 | 0.000 | 0.0010 |
| Our DFT code | r2scan+rvv10 | 500 | Rb3Sb5Br28 | 35.645 | 19 | −120502.57968 | 1.8058 2.6983 | −0.003 | 0.0013 |
| Our DFT code | r2scan+rvv10 | 500 | Rb3Sb5Br28 | 35.632 | 19 | −120502.58006 | 1.8078 2.7020 | −0.001 | 0.0006 |
| Our DFT code | r2scan+rvv10 | 500 | Rb3Sb5Br28 | 36.144 | 19 | −120502.37252 | 1.7623 2.5980 | 0.016 | 0.0017 |
| Our DFT code | r2scan+rvv10 | 500 | Rb3Sb5Br28 | 36.206 | 19 | −120502.37002 | 1.7593 2.5800 | 0.003 | 0.0006 |
| Our DFT code | r2scan+rvv10 | 500 | Rb3Sb5Br28 | 36.228 | 19 | −120502.36813 | 1.7591 2.5738 | −0.003 | 0.0009 |
| Our DFT code | r2scan+rvv10 | 500 | Rb3Sb5Br28 | 36.222 | 19 | −120502.36675 | 1.7639 2.5752 | −0.003 | 0.0018 |
| Our DFT code | r2scan+rvv10 | 500 | Rb3Sb5Br28 | 36.208 | 19 | −120502.36508 | 1.7719 2.5788 | −0.002 | 0.0010 |
| Our DFT code | r2scan+rvv10 | 500 | Rb3Sb5Br28 | 36.185 | 19 | −120502.36197 | 1.7855 2.5904 | 0.001 | 0.0008 |
| Our DFT code | r2scan+rvv10 | 500 | Rb3Sb5Br28 | 36.108 | 19 | −120502.35536 | 1.8204 2.6015 | 0.006 | 0.0012 |
| Our DFT code | r2scan+rvv10 | 500 | Rb3Sb5Br28 | 36.049 | 19 | −120502.34811 | 1.8502 2.6089 | 0.011 | 0.0007 |
| Our DFT code | r2scan+rvv10 | 500 | Rb3Sb5Br28 | 36.105 | 19 | −120502.35318 | 1.8321 2.6033 | 0.000 | 0.0009 |
| Our DFT code | r2scan+rvv10 | 500 | Rb3Sb5Br28 | 36.111 | 19 | −120502.35376 | 1.8309 2.6006 | 0.000 | 0.0007 |
| Our DFT code | r2scan+rvv10 | 500 | Rb3Sb5Br28 | 35.766 | 19 | −120502.52847 | 1.7886 2.6733 | −0.001 | 0.0007 |
| Our DFT code | r2scan+rvv10 | 500 | Rb3Sb5Br28 | 36.028 | 19 | −120502.42383 | 1.7736 2.6184 | 0.006 | 0.0007 |
| Our DFT code | r2scan+rvv10 | 500 | Rb3Sb5Br28 | 36.052 | 19 | −120502.42308 | 1.7721 2.6115 | 0.000 | 0.0016 |
